# A search for the whole electrode reaction for F1-1: Rb2Sr2AsN

Its self-consistent runs, the preliminary ones and those for corrections included. Energies and band edges depend on the cutoff and k-points, and different programs and functionals share no zero
| Program | Functional | Cutoff (eV) | Cell | Å³/atom | k-points | Energy (eV) | Pressure (GPa) | Largest force (eV/Å) |
| --- | --- | --- | --- | --- | --- | --- | --- | --- |
| VASP | r2scan+rvv10 (spin) | 500 | Sr1N2 | 15.262 | 18 | −39.55209 |  | 0.2235 |
| VASP | r2scan+rvv10 (spin) | 600 | Sr1N2 | 14.934 | 27 | −39.58406 | 0.056 | 0.0130 |
| VASP | r2scan+rvv10 | 500 | Sr1N2 | 14.934 | 66 | −39.58064 |  | 0.0143 |
| VASP | r2scan+rvv10 (spin) | 500 | Sr1N2 | 14.934 | 66 | −39.58064 |  | 0.0153 |
| VASP | r2scan+rvv10 (spin) | 500 | Sr1N2 | 14.934 | 66 | −39.58064 |  | 0.0146 |
| VASP | r2scan+rvv10 (spin) | 600 | Sr1N2 | 14.934 | 219 | −39.58200 | −0.120 | 0.0452 |
| VASP | r2scan+rvv10 (spin) | 600 | Sr1N2 | 14.934 | 219 | −39.58205 | −0.131 | 0.0435 |
| VASP | r2scan+rvv10 (spin) | 500 | Sr12As4N4 | 26.382 | 6 | −350.45372 |  | 0.0481 |
| VASP | r2scan+rvv10 | 600 | Sr12As4N4 | 26.043 | 5 | −350.45092 | −0.015 | 0.0013 |
| VASP | r2scan+rvv10 | 600 | Sr12As4N4 | 26.043 | 12 | −350.49207 | 0.016 | 0.0058 |
| VASP | r2scan+rvv10 (spin) | 500 | As4Rb4Sr4 | 35.744 | 6 | −210.81154 |  | 0.0309 |
| VASP | r2scan+rvv10 | 600 | As4Rb4Sr4 | 35.144 | 6 | −210.82237 | 0.008 | 0.0054 |
| VASP | r2scan+rvv10 | 600 | As4Rb4Sr4 | 35.144 | 16 | −210.83335 | 0.023 | 0.0097 |
| VASP | r2scan+rvv10 (spin) | 500 | Sr2N4 | 15.382 | 20 | −79.20417 |  | 0.1830 |
| VASP | r2scan+rvv10 | 600 | Sr2N4 | 15.012 | 30 | −79.19441 | −0.028 | 0.0132 |
| VASP | r2scan+rvv10 | 600 | Sr2N4 | 15.012 | 141 | −79.20358 | −0.113 | 0.0501 |
| VASP | r2scan+rvv10 (spin) | 500 | Sr2N1 | 29.236 | 10 | −50.22914 |  | 0.1943 |
| VASP | r2scan+rvv10 (spin) | 600 | Sr2N1 | 29.259 | 16 | −50.27644 | 0.100 | 0.0163 |
| VASP | r2scan+rvv10 | 600 | Sr2N1 | 29.259 | 144 | −50.25593 | 0.137 | 0.0206 |
| VASP | r2scan+rvv10 (spin) | 500 | Li4Sr4As4 | 23.209 | 9 | −166.19453 |  | 0.0416 |
| VASP | r2scan+rvv10 | 600 | Li4Sr4As4 | 22.905 | 6 | −166.23457 | −0.041 | 0.0093 |
| VASP | r2scan+rvv10 | 600 | Li4Sr4As4 | 22.905 | 20 | −166.26770 | −0.067 | 0.0194 |
| VASP | r2scan+rvv10 (spin) | 500 | Li8Sr2N4 | 13.898 | 12 | −115.19829 |  | 0.0697 |
| VASP | r2scan+rvv10 | 600 | Li8Sr2N4 | 13.773 | 6 | −115.23255 | −0.004 | 0.0147 |
| VASP | r2scan+rvv10 | 600 | Li8Sr2N4 | 13.773 | 39 | −115.24409 | 0.073 | 0.0163 |
| VASP | r2scan+rvv10 (spin) | 500 | Rb1 | 95.681 | 12 | −15.84142 |  | 0.0000 |
| VASP | r2scan+rvv10 | 600 | Rb1 | 92.631 | 27 | −15.85300 | 0.000 | 0.0000 |
| VASP | r2scan+rvv10 | 600 | Rb1 | 92.631 | 126 | −15.86343 | −0.000 | 0.0000 |
